# More states and competing phases in DFT: BaMgZnCd2O5

DFT here is VASP in r²SCAN+rVV10.

S3, as DFT relaxed it:
P21/m; a 3.475, b 4.473, c 17.434, α 90.0, β 95.7, γ 90.0
Ba 2e 0.882 0.250 0.264
Mg 2e 0.443 0.750 0.384
Zn 2e 0.975 0.250 0.449
Cd 2e 0.679 0.250 0.858
Cd 2e 0.226 0.750 0.952
O 2e 0.224 0.250 0.948
O 2e 0.681 0.750 0.862
O 2e 0.446 0.250 0.390
O 2e 0.385 0.750 0.269
O 2e 0.030 0.250 0.562
Ba has 8 O at 2.79–2.83 Å; Mg has 5 O at 1.97–2.24 Å; Zn has 5 O at 1.96–2.24 Å; Cd has 5 or 6 O at 2.21–2.45 Å.

The relaxation of S3 on the coarser k-mesh, printed by the script:
step   energy/eV  volume/Å³  force/(eV/Å)  pressure/GPa  cycles
   1  -256.32355    268.063         0.171         0.786       9
   2  -256.33489    269.655        0.0135        -0.117      14
   3  -256.33489    269.463        0.0079         0.191      12
   4  -256.33499    269.614        0.0063           0.1      15

VASP's OSZICAR for S3, on the final 7×5×2 k-mesh:
       N       E                     dE             d eps       ncg     rms          rms(c)
DAV:   1    -0.256390700597E+03   -0.25639E+03   -0.50202E+00  7728   0.256E+01    0.295E+00
DAV:   2    -0.256341914824E+03    0.48786E-01   -0.47496E-01  7712   0.171E+01    0.123E+00
DAV:   3    -0.256339793376E+03    0.21214E-02   -0.44797E-02  8672   0.184E+00    0.502E-01
DAV:   4    -0.256339353989E+03    0.43939E-03   -0.78476E-03  9200   0.764E-01    0.115E-01
DAV:   5    -0.256339434386E+03   -0.80397E-04   -0.16851E-03  8624   0.556E-01    0.592E-02
DAV:   6    -0.256339430417E+03    0.39697E-05   -0.24707E-04  8728   0.120E-01    0.252E-02
DAV:   7    -0.256339416271E+03    0.14146E-04   -0.13896E-05  4840   0.731E-02    0.104E-02
DAV:   8    -0.256339412692E+03    0.35787E-05   -0.32760E-05  6344   0.547E-02
   1 F= -.25633941E+03 E0= -.25633941E+03  d E =-.340166E-19

S4, as DFT relaxed it:
P1; a 5.672, b 5.674, c 17.433, α 93.5, β 93.5, γ 104.9
Ba 0.432 0.439 0.737
Ba 0.936 0.942 0.739
Ba 0.067 0.572 0.265
Ba 0.568 0.072 0.266
Mg 0.894 0.895 0.553
Mg 0.409 0.911 0.619
Mg 0.594 0.607 0.386
Mg 0.095 0.103 0.386
Zn 0.371 0.399 0.554
Zn 0.888 0.419 0.620
Zn 0.106 0.621 0.449
Zn 0.612 0.125 0.452
Cd 0.490 0.493 0.954
Cd 0.966 0.470 0.861
Cd 0.990 0.993 0.955
Cd 0.467 0.969 0.860
Cd 0.014 0.517 0.051
Cd 0.515 0.017 0.051
Cd 0.038 0.041 0.144
Cd 0.538 0.540 0.144
O 0.935 0.438 0.733
O 0.440 0.934 0.734
O 0.242 0.744 0.951
O 0.645 0.656 0.610
O 0.215 0.221 0.864
O 0.737 0.240 0.951
O 0.669 0.128 0.564
O 0.178 0.142 0.612
O 0.720 0.719 0.864
O 0.133 0.645 0.564
O 0.570 0.570 0.272
O 0.073 0.070 0.271
O 0.870 0.857 0.440
O 0.287 0.789 0.140
O 0.855 0.345 0.392
O 0.368 0.359 0.441
O 0.265 0.268 0.054
O 0.787 0.289 0.140
O 0.357 0.848 0.393
O 0.766 0.767 0.054
Ba has 8 O at 2.76–2.88 Å; Mg has 5 O at 1.96–2.35 Å; Zn has 4 or 5 O at 1.96–2.36 Å; Cd has 5 or 6 O at 2.19–2.46 Å.

The relaxation of S4 on the coarser k-mesh, printed by the script:
step   energy/eV  volume/Å³  force/(eV/Å)  pressure/GPa  cycles
   1  -512.64964     536.91         0.195         0.774      10
   2  -512.67357    539.953        0.0189        -0.217      13
   3  -512.67322    539.156        0.0127         0.214      12
   4  -512.67361    539.523        0.0073         0.129      15

VASP's OSZICAR for S4, on the final 4×4×2 k-mesh:
       N       E                     dE             d eps       ncg     rms          rms(c)
DAV:   1    -0.512753263466E+03   -0.51275E+03   -0.86684E+00 12112   0.162E+01    0.409E+00
DAV:   2    -0.512705845355E+03    0.47418E-01   -0.49006E-01 13992   0.606E+00    0.151E+00
DAV:   3    -0.512695266110E+03    0.10579E-01   -0.10347E-01 14184   0.190E+00    0.796E-01
DAV:   4    -0.512694057928E+03    0.12082E-02   -0.13419E-02 14280   0.100E+00    0.305E-01
DAV:   5    -0.512694026571E+03    0.31357E-04   -0.56539E-03 14280   0.862E-01    0.115E-01
DAV:   6    -0.512693920242E+03    0.10633E-03   -0.90483E-04 14080   0.439E-01    0.480E-02
DAV:   7    -0.512693944753E+03   -0.24511E-04   -0.38145E-04 13600   0.121E-01    0.393E-02
DAV:   8    -0.512693926069E+03    0.18684E-04   -0.35635E-05  9128   0.584E-02    0.229E-02
DAV:   9    -0.512693916549E+03    0.95207E-05   -0.70281E-05  9816   0.654E-02
   1 F= -.51269392E+03 E0= -.51269392E+03  d E =-.590338E-22

S8, as DFT relaxed it:
P1; a 5.676, b 5.676, c 17.458, α 93.4, β 93.5, γ 105.2
Ba 0.434 0.439 0.737
Ba 0.938 0.943 0.740
Ba 0.070 0.575 0.267
Ba 0.568 0.071 0.266
Mg 0.897 0.898 0.555
Mg 0.413 0.911 0.619
Mg 0.598 0.599 0.386
Mg 0.616 0.116 0.452
Zn 0.369 0.398 0.553
Zn 0.886 0.419 0.620
Zn 0.108 0.635 0.449
Zn 0.090 0.118 0.384
Cd 0.492 0.493 0.954
Cd 0.968 0.470 0.861
Cd 0.992 0.993 0.955
Cd 0.468 0.969 0.861
Cd 0.016 0.517 0.051
Cd 0.516 0.017 0.050
Cd 0.040 0.041 0.143
Cd 0.540 0.540 0.144
O 0.938 0.440 0.733
O 0.443 0.934 0.735
O 0.243 0.744 0.951
O 0.645 0.654 0.610
O 0.216 0.221 0.864
O 0.739 0.240 0.951
O 0.672 0.126 0.564
O 0.182 0.142 0.613
O 0.722 0.719 0.865
O 0.134 0.646 0.563
O 0.574 0.567 0.271
O 0.074 0.072 0.272
O 0.866 0.872 0.441
O 0.288 0.793 0.141
O 0.852 0.360 0.393
O 0.381 0.339 0.442
O 0.268 0.270 0.054
O 0.790 0.287 0.141
O 0.369 0.830 0.393
O 0.766 0.766 0.054
Ba has 8 O at 2.74–2.89 Å; Mg has 5 O at 1.96–2.24 Å; Zn has 4 O at 1.95–2.19 Å; Cd has 5 or 6 O at 2.19–2.45 Å.

The relaxation of S8 on the coarser k-mesh, printed by the script:
step   energy/eV  volume/Å³  force/(eV/Å)  pressure/GPa  cycles
   1  -512.65278        537        0.2011         0.751      11
   2  -512.67749    540.024        0.0238        -0.341      15
   3  -512.67622    538.895        0.0142         0.339      13
   4  -512.67722    539.419        0.0088         0.164      15
   5   -512.6775    539.909        0.0021         0.051      15

VASP's OSZICAR for S8, on the final 4×4×2 k-mesh:
       N       E                     dE             d eps       ncg     rms          rms(c)
DAV:   1    -0.512760565334E+03   -0.51276E+03   -0.86440E+00 12104   0.153E+01    0.417E+00
DAV:   2    -0.512710807058E+03    0.49758E-01   -0.51609E-01 13912   0.524E+00    0.150E+00
DAV:   3    -0.512699192552E+03    0.11615E-01   -0.10180E-01 14160   0.208E+00    0.798E-01
DAV:   4    -0.512697994767E+03    0.11978E-02   -0.14747E-02 14368   0.120E+00    0.300E-01
DAV:   5    -0.512697991854E+03    0.29132E-05   -0.52292E-03 14408   0.854E-01    0.113E-01
DAV:   6    -0.512697923255E+03    0.68599E-04   -0.80885E-04 14416   0.400E-01    0.493E-02
DAV:   7    -0.512697944757E+03   -0.21502E-04   -0.30631E-04 13768   0.153E-01    0.396E-02
DAV:   8    -0.512697928340E+03    0.16417E-04   -0.30003E-05  7520   0.646E-02    0.240E-02
DAV:   9    -0.512697920053E+03    0.82869E-05   -0.66385E-05  9880   0.690E-02
   1 F= -.51269792E+03 E0= -.51269792E+03  d E =-.581851E-21

S14, as DFT relaxed it:
Cm; a 35.927, b 3.465, c 8.943, α 90.0, β 104.4, γ 90.0
Ba 2a 0.545 0.000 0.542
Ba 2a 0.781 0.000 0.527
Ba 2a 0.546 0.000 0.043
Ba 2a 0.781 0.000 0.030
Mg 2a 0.606 0.500 0.356
Mg 2a 0.638 0.000 0.635
Mg 2a 0.722 0.500 0.719
Mg 2a 0.606 0.500 0.849
Zn 2a 0.690 0.000 0.933
Zn 2a 0.638 0.000 0.134
Zn 2a 0.689 0.000 0.438
Zn 2a 0.723 0.500 0.219
Cd 2a 0.842 0.500 0.840
Cd 2a 0.890 0.000 0.638
Cd 2a 0.938 0.500 0.935
Cd 2a 0.985 0.000 0.232
Cd 2a 0.843 0.500 0.341
Cd 2a 0.890 0.000 0.137
Cd 2a 0.938 0.500 0.436
Cd 2a 0.985 0.000 0.733
O 2a 0.887 0.000 0.885
O 2a 0.845 0.500 0.591
O 2a 0.983 0.000 0.480
O 2a 0.940 0.500 0.688
O 2a 0.608 0.500 0.607
O 2a 0.548 0.500 0.295
O 2a 0.695 0.000 0.194
O 2a 0.633 0.000 0.390
O 2a 0.779 0.500 0.778
O 2a 0.719 0.500 0.473
O 2a 0.888 0.000 0.386
O 2a 0.845 0.500 0.094
O 2a 0.983 0.000 0.981
O 2a 0.940 0.500 0.187
O 2a 0.610 0.500 0.108
O 2a 0.548 0.500 0.798
O 2a 0.694 0.000 0.694
O 2a 0.633 0.000 0.875
O 2a 0.779 0.500 0.277
O 2a 0.719 0.500 0.963
Ba has 8 O at 2.77–2.84 Å; Mg has 5 O at 1.97–2.29 Å; Zn has 5 O at 1.96–2.34 Å; Cd has 5 or 6 O at 2.20–2.46 Å.

The relaxation of S14 on the coarser k-mesh, printed by the script:
step   energy/eV  volume/Å³  force/(eV/Å)  pressure/GPa  cycles
   1  -512.59743    536.153        0.1942         0.747      11
   2  -512.62033    539.152        0.0151         -0.09      14

VASP's OSZICAR for S14, on the final 7×3×2 k-mesh:
       N       E                     dE             d eps       ncg     rms          rms(c)
DAV:   1    -0.512723175320E+03   -0.51272E+03   -0.84851E+00 13400   0.155E+01    0.397E+00
DAV:   2    -0.512658323890E+03    0.64851E-01   -0.48952E-01 15584   0.657E+00    0.159E+00
DAV:   3    -0.512647239432E+03    0.11084E-01   -0.11464E-01 15744   0.193E+00    0.762E-01
DAV:   4    -0.512645814380E+03    0.14251E-02   -0.13787E-02 16040   0.906E-01    0.318E-01
DAV:   5    -0.512645749855E+03    0.64525E-04   -0.57351E-03 15736   0.670E-01    0.119E-01
DAV:   6    -0.512645624972E+03    0.12488E-03   -0.76872E-04 15656   0.347E-01    0.460E-02
DAV:   7    -0.512645648065E+03   -0.23093E-04   -0.36654E-04 15344   0.133E-01    0.383E-02
DAV:   8    -0.512645631914E+03    0.16151E-04   -0.36492E-05 10184   0.573E-02    0.218E-02
DAV:   9    -0.512645627181E+03    0.47334E-05   -0.66012E-05 10920   0.519E-02
   1 F= -.51264563E+03 E0= -.51264563E+03  d E =-.267818E-23

S24, as DFT relaxed it:
Amm2; a 4.456, b 3.462, c 34.948, α 90.0, β 90.0, γ 90.0
Ba 2b 0.500 0.500 0.127
Ba 2a 0.000 0.500 0.364
Mg 2b 0.500 0.000 0.304
Mg 2b 0.500 0.500 0.220
Zn 2a 0.000 0.500 0.272
Zn 2a 0.000 0.000 0.186
Cd 2a 0.000 0.000 0.066
Cd 2b 0.500 0.500 0.019
Cd 2a 0.000 0.500 0.471
Cd 2b 0.500 0.000 0.424
O 2b 0.500 0.000 0.064
O 2a 0.000 0.000 0.129
O 2b 0.500 0.500 0.469
O 2a 0.000 0.500 0.021
O 2b 0.500 0.000 0.361
O 2a 0.000 0.000 0.426
O 2b 0.500 0.500 0.276
O 2a 0.000 0.000 0.301
O 2b 0.500 0.000 0.191
O 2a 0.000 0.500 0.215
Ba has 8 O at 2.79–2.82 Å; Mg has 5 O at 1.97–2.23 Å; Zn has 5 O at 1.97–2.23 Å; Cd has 5 or 6 O at 2.22–2.45 Å.

The relaxation of S24 on the coarser k-mesh, printed by the script:
step   energy/eV  volume/Å³  force/(eV/Å)  pressure/GPa  cycles
   1  -256.28548    267.953        0.1832         0.756       9
   2  -256.29572    269.458        0.0214         0.006      19
   3  -256.29586    269.497        0.0014         0.067      17

VASP's OSZICAR for S24, on the final 7×5×2 k-mesh:
       N       E                     dE             d eps       ncg     rms          rms(c)
DAV:   1    -0.256355759518E+03   -0.25636E+03   -0.49796E+00  7816   0.256E+01    0.287E+00
DAV:   2    -0.256303818407E+03    0.51941E-01   -0.48407E-01  7688   0.179E+01    0.123E+00
DAV:   3    -0.256301248438E+03    0.25700E-02   -0.47244E-02  8736   0.204E+00    0.481E-01
DAV:   4    -0.256300894717E+03    0.35372E-03   -0.87876E-03  9184   0.839E-01    0.121E-01
DAV:   5    -0.256300970612E+03   -0.75895E-04   -0.18012E-03  8608   0.594E-01    0.593E-02
DAV:   6    -0.256300966278E+03    0.43337E-05   -0.25825E-04  8776   0.135E-01    0.238E-02
DAV:   7    -0.256300953016E+03    0.13262E-04   -0.15171E-05  5120   0.758E-02    0.100E-02
DAV:   8    -0.256300948388E+03    0.46273E-05   -0.20333E-05  5304   0.535E-02
   1 F= -.25630095E+03 E0= -.25630095E+03  d E =-.161048E-13

S163, as DFT relaxed it:
P1; a 3.484, b 4.457, c 52.608, α 90.0, β 90.0, γ 90.0
Ba 0.684 0.752 0.150
Ba 0.194 0.252 0.262
Ba 0.697 0.753 0.068
Ba 0.692 0.248 0.592
Ba 0.192 0.751 0.418
Ba 0.695 0.748 0.748
Mg 0.694 0.753 0.301
Mg 0.698 0.754 0.007
Mg 0.193 0.747 0.631
Mg 0.693 0.252 0.378
Mg 0.197 0.753 0.952
Mg 0.194 0.247 0.708
Zn 0.193 0.253 0.323
Zn 0.196 0.254 0.028
Zn 0.693 0.247 0.653
Zn 0.193 0.753 0.357
Zn 0.696 0.253 0.971
Zn 0.694 0.747 0.687
Cd 0.193 0.252 0.108
Cd 0.189 0.252 0.192
Cd 0.695 0.752 0.222
Cd 0.692 0.250 0.458
Cd 0.192 0.750 0.489
Cd 0.692 0.249 0.520
Cd 0.192 0.748 0.552
Cd 0.195 0.249 0.788
Cd 0.696 0.749 0.819
Cd 0.196 0.250 0.850
Cd 0.696 0.751 0.883
Cd 0.196 0.251 0.911
O 0.140 0.252 0.149
O 0.223 0.752 0.109
O 0.691 0.252 0.220
O 0.198 0.752 0.193
O 0.693 0.252 0.303
O 0.695 0.752 0.264
O 0.696 0.251 0.009
O 0.194 0.752 0.319
O 0.182 0.252 0.066
O 0.198 0.751 0.025
O 0.192 0.250 0.488
O 0.692 0.750 0.459
O 0.192 0.248 0.550
O 0.692 0.749 0.522
O 0.193 0.248 0.634
O 0.193 0.748 0.594
O 0.193 0.251 0.360
O 0.693 0.747 0.649
O 0.693 0.251 0.416
O 0.693 0.751 0.376
O 0.695 0.249 0.818
O 0.195 0.749 0.789
O 0.696 0.251 0.882
O 0.196 0.750 0.851
O 0.196 0.251 0.953
O 0.196 0.751 0.913
O 0.694 0.248 0.690
O 0.697 0.751 0.970
O 0.194 0.248 0.746
O 0.194 0.748 0.706
Ba has 8 O at 2.70–2.92 Å; Mg has 5 O at 1.95–2.25 Å; Zn has 5 O at 1.96–2.25 Å; Cd has 4 to 6 O at 2.18–2.46 Å.

The relaxation of S163 on the coarser k-mesh, printed by the script:
step   energy/eV  volume/Å³  force/(eV/Å)  pressure/GPa  cycles
   1  -768.31065    812.076         0.216         0.751      11
   2  -768.34511     816.74        0.0424         0.012      14
   3  -768.34652     817.12        0.0408         -0.11      18
   4  -768.34739    816.649        0.0134          0.12      18
   5   -768.3454     816.78        0.0541        -0.003      15
   6  -768.34755    816.898        0.0116        -0.013      15

VASP's OSZICAR for S163, on the final 7×5×1 k-mesh:
       N       E                     dE             d eps       ncg     rms          rms(c)
DAV:   1    -0.768492692301E+03   -0.76849E+03   -0.14412E+01 17520   0.203E+01    0.560E+00
DAV:   2    -0.768383805536E+03    0.10889E+00   -0.10446E+00 17100   0.127E+01    0.194E+00
DAV:   3    -0.768377318822E+03    0.64867E-02   -0.15673E-01 19155   0.229E+00    0.860E-01
DAV:   4    -0.768375227069E+03    0.20918E-02   -0.27238E-02 19515   0.112E+00    0.322E-01
DAV:   5    -0.768375404153E+03   -0.17708E-03   -0.73567E-03 19245   0.564E-01    0.113E-01
DAV:   6    -0.768375384097E+03    0.20056E-04   -0.80450E-04 18555   0.158E-01    0.613E-02
DAV:   7    -0.768375349581E+03    0.34516E-04   -0.12083E-04 15405   0.109E-01    0.244E-02
DAV:   8    -0.768375333757E+03    0.15825E-04   -0.28415E-05  9810   0.530E-02
   1 F= -.76837533E+03 E0= -.76837533E+03  d E =-.235735E-16

S165, as DFT relaxed it:
Amm2; a 4.457, b 3.495, c 70.066, α 90.0, β 90.0, γ 90.0
Ba 2b 0.500 0.000 0.333
Ba 2a 0.000 0.500 0.371
Ba 2a 0.000 0.000 0.618
Ba 2b 0.500 0.500 0.487
Mg 2b 0.500 0.000 0.400
Mg 2a 0.000 0.000 0.204
Mg 2b 0.500 0.500 0.648
Mg 2a 0.000 0.000 0.457
Zn 2a 0.000 0.500 0.416
Zn 2b 0.500 0.500 0.189
Zn 2a 0.000 0.000 0.663
Zn 2b 0.500 0.500 0.441
Cd 2a 0.000 0.500 0.255
Cd 2b 0.500 0.000 0.280
Cd 2a 0.000 0.500 0.303
Cd 2b 0.500 0.000 0.234
Cd 2a 0.000 0.000 0.517
Cd 2b 0.500 0.500 0.540
Cd 2a 0.000 0.000 0.564
Cd 2b 0.500 0.500 0.587
O 2a 0.000 0.000 0.280
O 2b 0.500 0.500 0.256
O 2a 0.000 0.500 0.334
O 2b 0.500 0.500 0.302
O 2a 0.000 0.000 0.402
O 2b 0.500 0.000 0.371
O 2a 0.000 0.500 0.191
O 2b 0.500 0.500 0.413
O 2a 0.000 0.000 0.233
O 2b 0.500 0.000 0.203
O 2a 0.000 0.500 0.539
O 2b 0.500 0.000 0.518
O 2a 0.000 0.500 0.586
O 2b 0.500 0.000 0.565
O 2a 0.000 0.500 0.649
O 2b 0.500 0.500 0.619
O 2a 0.000 0.500 0.444
O 2b 0.500 0.000 0.661
O 2a 0.000 0.000 0.486
O 2b 0.500 0.000 0.456
Ba has 7 or 8 O at 2.58–2.83 Å; Mg has 5 O at 1.97–2.23 Å; Zn has 5 O at 1.96–2.24 Å; Cd has 5 or 6 O at 2.20–2.48 Å.

The relaxation of S165 on the coarser k-mesh, printed by the script:
step   energy/eV  volume/Å³  force/(eV/Å)  pressure/GPa  cycles
   1  -512.17462    542.556        0.1858         0.762      10
   2  -512.19823     545.67        0.0206        -0.078      15

VASP's OSZICAR for S165, on the final 7×5×1 k-mesh:
       N       E                     dE             d eps       ncg     rms          rms(c)
DAV:   1    -0.512300200120E+03   -0.51230E+03   -0.93143E+00  7568   0.205E+01    0.406E+00
DAV:   2    -0.512223530154E+03    0.76670E-01   -0.67544E-01  7760   0.121E+01    0.163E+00
DAV:   3    -0.512215912635E+03    0.76175E-02   -0.10309E-01  8560   0.290E+00    0.723E-01
DAV:   4    -0.512214605824E+03    0.13068E-02   -0.18190E-02  8456   0.186E+00    0.210E-01
DAV:   5    -0.512214752103E+03   -0.14628E-03   -0.46315E-03  8592   0.527E-01    0.113E-01
DAV:   6    -0.512214715225E+03    0.36878E-04   -0.64803E-04  8552   0.239E-01    0.414E-02
DAV:   7    -0.512214706359E+03    0.88661E-05   -0.12646E-04  7456   0.181E-01    0.239E-02
DAV:   8    -0.512214692500E+03    0.13860E-04   -0.32270E-05  5080   0.591E-02    0.970E-03
DAV:   9    -0.512214686938E+03    0.55612E-05   -0.19888E-05  4360   0.542E-02
   1 F= -.51221469E+03 E0= -.51221469E+03  d E =-.154576E-17

S252, as DFT relaxed it:
Pm; a 3.476, b 4.452, c 52.613, α 90.0, β 90.0, γ 90.0
Ba 1a 0.535 0.000 0.541
Ba 1a 0.035 0.000 0.342
Ba 1b 0.534 0.500 0.921
Ba 1a 0.536 0.000 0.079
Ba 1b 0.036 0.500 0.593
Ba 1a 0.034 0.000 0.747
Mg 1b 0.534 0.500 0.707
Mg 1b 0.535 0.500 0.983
Mg 1b 0.534 0.500 0.380
Mg 1a 0.035 0.000 0.281
Mg 1b 0.035 0.500 0.039
Mg 1a 0.034 0.000 0.962
Zn 1a 0.034 0.000 0.402
Zn 1a 0.536 0.000 0.629
Zn 1a 0.535 0.000 0.018
Zn 1b 0.036 0.500 0.652
Zn 1a 0.035 0.000 0.686
Zn 1b 0.534 0.500 0.305
Cd 1b 0.533 0.500 0.850
Cd 1a 0.535 0.000 0.470
Cd 1b 0.533 0.500 0.787
Cd 1a 0.537 0.000 0.214
Cd 1b 0.035 0.500 0.502
Cd 1a 0.537 0.000 0.150
Cd 1b 0.035 0.500 0.440
Cd 1a 0.034 0.000 0.881
Cd 1b 0.037 0.500 0.181
Cd 1a 0.033 0.000 0.818
Cd 1b 0.036 0.500 0.119
Cd 1b 0.037 0.500 0.243
O 1a 0.035 0.000 0.501
O 1b 0.033 0.500 0.880
O 1a 0.035 0.000 0.440
O 1b 0.033 0.500 0.817
O 1a 0.534 0.000 0.383
O 1b 0.534 0.500 0.745
O 1a 0.036 0.000 0.648
O 1b 0.034 0.500 0.690
O 1a 0.535 0.000 0.591
O 1b 0.034 0.500 0.964
O 1a 0.037 0.000 0.182
O 1b 0.035 0.500 0.544
O 1a 0.036 0.000 0.120
O 1b 0.535 0.500 0.471
O 1a 0.035 0.000 0.037
O 1b 0.034 0.500 0.398
O 1a 0.535 0.000 0.301
O 1b 0.535 0.500 0.343
O 1a 0.037 0.000 0.244
O 1b 0.536 0.500 0.633
O 1a 0.533 0.000 0.852
O 1b 0.537 0.500 0.213
O 1a 0.533 0.000 0.789
O 1b 0.536 0.500 0.149
O 1a 0.534 0.000 0.705
O 1b 0.036 0.500 0.077
O 1a 0.535 0.000 0.980
O 1b 0.535 0.500 0.020
O 1a 0.034 0.000 0.924
O 1b 0.034 0.500 0.285
Ba has 7 or 8 O at 2.60–2.84 Å; Mg has 5 O at 1.97–2.24 Å; Zn has 5 O at 1.96–2.24 Å; Cd has 5 or 6 O at 2.21–2.46 Å.

The relaxation of S252 on the coarser k-mesh, printed by the script:
step   energy/eV  volume/Å³  force/(eV/Å)  pressure/GPa  cycles
   1  -768.25364    809.772        0.1948         0.748      10
   2  -768.28688    814.341        0.0281        -0.023      14

VASP's OSZICAR for S252, on the final 7×5×1 k-mesh:
       N       E                     dE             d eps       ncg     rms          rms(c)
DAV:   1    -0.768427815732E+03   -0.76843E+03   -0.13644E+01 11550   0.196E+01    0.519E+00
DAV:   2    -0.768327237724E+03    0.10058E+00   -0.10609E+00 11970   0.118E+01    0.201E+00
DAV:   3    -0.768311807773E+03    0.15430E-01   -0.15154E-01 12480   0.307E+00    0.890E-01
DAV:   4    -0.768310917410E+03    0.89036E-03   -0.42683E-02 12585   0.179E+00    0.320E-01
DAV:   5    -0.768311125248E+03   -0.20784E-03   -0.10272E-02 12600   0.621E-01    0.123E-01
DAV:   6    -0.768311090792E+03    0.34456E-04   -0.94368E-04 12210   0.226E-01    0.729E-02
DAV:   7    -0.768311081876E+03    0.89161E-05   -0.24233E-04 11700   0.115E-01    0.377E-02
DAV:   8    -0.768311059956E+03    0.21920E-04   -0.48447E-05  8325   0.745E-02    0.140E-02
DAV:   9    -0.768311051040E+03    0.89160E-05   -0.31181E-05  6585   0.367E-02
   1 F= -.76831105E+03 E0= -.76831105E+03  d E =-.696651E-14

S311, as DFT relaxed it:
Pm; a 4.457, b 3.374, c 17.422, α 90.0, β 90.0, γ 90.0
Ba 1b 0.494 0.500 0.452
Ba 1a 0.995 0.000 0.748
Mg 1a 0.997 0.000 0.943
Mg 1b 0.496 0.500 0.867
Zn 1b 0.490 0.500 0.640
Zn 1a 0.990 0.000 0.563
Cd 1a 0.996 0.000 0.324
Cd 1b 0.497 0.500 0.231
Cd 1a 0.997 0.000 0.132
Cd 1b 0.497 0.500 0.037
O 1a 0.496 0.000 0.323
O 1a 0.998 0.000 0.451
O 1a 0.497 0.000 0.131
O 1b 0.997 0.500 0.231
O 1a 0.497 0.000 0.934
O 1b 0.997 0.500 0.033
O 1b 0.498 0.500 0.753
O 1b 0.998 0.500 0.872
O 1a 0.504 0.000 0.578
O 1b 0.004 0.500 0.623
Ba has 8 O at 2.74–2.81 Å; Mg has 5 or 6 O at 1.98–2.30 Å; Zn has 5 O at 1.96–2.31 Å; Cd has 5 or 6 O at 2.21–2.45 Å.

The relaxation of S311 on the coarser k-mesh, printed by the script:
step   energy/eV  volume/Å³  force/(eV/Å)  pressure/GPa  cycles
   1   -256.1312    260.636        0.1893         0.826       8
   2  -256.14419    262.186        0.0395         -0.38      18
   3  -256.14323    261.653         0.029         0.372      11
   4  -256.14408    261.914        0.0152         0.188      14
   5  -256.14421    262.019        0.0096         0.097      15

VASP's OSZICAR for S311, on the final 7×5×2 k-mesh:
       N       E                     dE             d eps       ncg     rms          rms(c)
DAV:   1    -0.256217048415E+03   -0.25622E+03   -0.51633E+00  7784   0.266E+01    0.289E+00
DAV:   2    -0.256151774153E+03    0.65274E-01   -0.55708E-01  7672   0.190E+01    0.116E+00
DAV:   3    -0.256150394492E+03    0.13797E-02   -0.52339E-02  8888   0.238E+00    0.495E-01
DAV:   4    -0.256150094995E+03    0.29950E-03   -0.77399E-03  8848   0.655E-01    0.130E-01
DAV:   5    -0.256150158009E+03   -0.63014E-04   -0.10746E-03  8864   0.385E-01    0.530E-02
DAV:   6    -0.256150160707E+03   -0.26976E-05   -0.11503E-04  8640   0.144E-01    0.258E-02
DAV:   7    -0.256150157648E+03    0.30588E-05   -0.20938E-05  5640   0.376E-02
   1 F= -.25615016E+03 E0= -.25615016E+03  d E =-.161380E-26

S527, as DFT relaxed it:
P1; a 3.460, b 4.499, c 52.372, α 89.8, β 88.9, γ 89.8
Ba 0.756 0.685 0.682
Ba 0.473 0.241 0.921
Ba 0.835 0.726 0.408
Ba 0.285 0.215 0.583
Ba 0.430 0.736 0.077
Ba 0.880 0.231 0.252
Mg 0.740 0.650 0.752
Mg 0.961 0.746 0.961
Mg 0.347 0.234 0.369
Mg 0.774 0.706 0.622
Mg 0.941 0.244 0.038
Mg 0.368 0.736 0.292
Zn 0.245 0.144 0.721
Zn 0.455 0.248 0.982
Zn 0.853 0.737 0.347
Zn 0.267 0.195 0.646
Zn 0.448 0.747 0.016
Zn 0.862 0.238 0.313
Cd 0.985 0.740 0.881
Cd 0.496 0.240 0.850
Cd 0.027 0.740 0.818
Cd 0.458 0.232 0.787
Cd 0.797 0.719 0.542
Cd 0.305 0.220 0.512
Cd 0.815 0.721 0.480
Cd 0.324 0.223 0.449
Cd 0.391 0.730 0.212
Cd 0.900 0.230 0.181
Cd 0.409 0.731 0.149
Cd 0.918 0.233 0.118
O 0.491 0.740 0.851
O 0.986 0.239 0.880
O 0.580 0.752 0.788
O 0.989 0.242 0.817
O 0.746 0.936 0.725
O 0.238 0.425 0.750
O 0.456 0.722 0.979
O 0.257 0.230 0.684
O 0.971 0.735 0.923
O 0.961 0.225 0.963
O 0.305 0.720 0.513
O 0.797 0.220 0.542
O 0.323 0.722 0.450
O 0.815 0.221 0.479
O 0.348 0.713 0.367
O 0.335 0.221 0.407
O 0.268 0.734 0.641
O 0.852 0.212 0.351
O 0.785 0.722 0.584
O 0.773 0.234 0.626
O 0.900 0.730 0.182
O 0.392 0.230 0.211
O 0.918 0.732 0.119
O 0.410 0.231 0.148
O 0.942 0.723 0.036
O 0.930 0.231 0.076
O 0.863 0.713 0.310
O 0.446 0.221 0.020
O 0.379 0.725 0.254
O 0.368 0.215 0.294
Ba has 7 or 8 O at 2.53–3.01 Å; Mg has 4 or 5 O at 1.91–2.35 Å; Zn has 4 O at 1.95–2.14 Å; Cd has 5 or 6 O at 2.20–2.51 Å.

The relaxation of S527 on the coarser k-mesh, printed by the script:
step   energy/eV  volume/Å³  force/(eV/Å)  pressure/GPa  cycles
   1  -768.09402    811.751        0.2003         0.741       8
   2  -768.13136    815.856        0.0685        -0.035      12
   3  -768.13113    815.626        0.1125        -0.153      12
   4  -768.13343    814.994        0.0147         0.042      13

VASP's OSZICAR for S527, on the final 7×5×1 k-mesh:
       N       E                     dE             d eps       ncg     rms          rms(c)
DAV:   1    -0.768290789574E+03   -0.76829E+03   -0.12496E+01 16650   0.154E+01    0.429E+00
DAV:   2    -0.768177486932E+03    0.11330E+00   -0.74429E-01 18255   0.869E+00    0.223E+00
DAV:   3    -0.768162980055E+03    0.14507E-01   -0.18139E-01 18750   0.310E+00    0.766E-01
DAV:   4    -0.768160872113E+03    0.21079E-02   -0.29368E-02 19275   0.146E+00    0.276E-01
DAV:   5    -0.768161046139E+03   -0.17403E-03   -0.63501E-03 18615   0.406E-01    0.131E-01
DAV:   6    -0.768161005317E+03    0.40822E-04   -0.52247E-04 18540   0.176E-01    0.487E-02
DAV:   7    -0.768161024117E+03   -0.18800E-04   -0.16266E-04 16650   0.967E-02    0.202E-02
DAV:   8    -0.768161015004E+03    0.91125E-05   -0.16925E-05  9060   0.478E-02
   1 F= -.76816102E+03 E0= -.76816102E+03  d E =-.186594E-20
